# Phonons of KF in DFT: KRb3Ca6Au2F18

Calculated with VASP (r²SCAN+rVV10) and phonopy.

## The displacements

| Run | Atom | Displacement (Å) | Energy above the undisplaced cell (meV) | Restoring force over displacement (eV/Å²) | Electronic steps |
| --- | --- | --- | --- | --- | --- |
| 1 | F 1 | 0.0000 0.0141 0.0141 | 0.06 | 2.927 | 16 |
| 2 | K 28 | 0.0000 0.0141 0.0141 | 0.19 | 3.487 | 10 |
| 3 | F 1 | 0.0000 −0.0141 −0.0141 | 0.03 | 2.882 | 13 |
| 4 | K 28 | 0.0000 −0.0141 −0.0141 | 0.10 | 3.295 | 15 |

## The run that the report quotes

```
DAV:   4    -0.456333462104E+03   -0.98411E-03   -0.12168E-02   824   0.411E-01    0.389E-01
DAV:   5    -0.456333564697E+03   -0.10259E-03   -0.26350E-03   856   0.254E-01    0.252E-01
DAV:   6    -0.456333711347E+03   -0.14665E-03   -0.60738E-04   912   0.968E-02    0.193E-01
DAV:   7    -0.456333682353E+03    0.28994E-04   -0.91882E-04   768   0.107E-01    0.739E-02
DAV:   8    -0.456333649717E+03    0.32635E-04   -0.73105E-05   728   0.325E-02    0.157E-02
DAV:   9    -0.456333646497E+03    0.32202E-05   -0.75441E-06   584   0.115E-02    0.247E-03
DAV:  10    -0.456333645434E+03    0.10630E-05   -0.81591E-07   400   0.586E-03
   1 F= -.45633365E+03 E0= -.45633365E+03  d E =-.101804E-23
```

```
  FREE ENERGIE OF THE ION-ELECTRON SYSTEM (eV)
  ---------------------------------------------------
  free  energy   TOTEN  =      -456.33364543 eV

  energy  without entropy=     -456.33364543  energy(sigma->0) =     -456.33364543
 POSITION                                       TOTAL-FORCE (eV/Angst)
 -----------------------------------------------------------------------------------
      2.63860      2.63860      2.63860        -0.002723     -0.001741     -0.001741
      2.63860      5.27721      5.27721        -0.000270      0.003893      0.003893
      2.63860      7.91581      7.91581         0.001540     -0.001582     -0.001582
      5.27721      2.63860      5.27721        -0.000000      0.010176      0.004339
      5.27721      5.27721      7.91581        -0.000000      0.003431      0.012614
      5.27721      7.91581     10.55441        -0.000000     -0.002274     -0.002052
      7.91581      2.63860      7.91581        -0.000083      0.000064      0.000879
      7.91581      5.27721     10.55441        -0.001075      0.000268     -0.001077
      7.91581      7.91581     13.19302         0.001244     -0.000933      0.000906
      5.27721      5.27721      2.63860        -0.000000      0.004339      0.010176
      5.27721      7.91581      5.27721        -0.000000      0.012614      0.003431
      5.27721     10.55441      7.91581        -0.000000     -0.002052     -0.002274
      7.91581      5.27721      5.27721         0.000270      0.003893      0.003893
      7.91581      7.91581      7.91581        -0.001540     -0.001582     -0.001582
      7.91581     10.55441     10.55441         0.002723     -0.001741     -0.001741
     10.55441      5.27721      7.91581        -0.001244      0.000906     -0.000933
     10.55441      7.91581     10.55441         0.000083      0.000879      0.000064
     10.55441     10.55441     13.19302         0.001075     -0.001077      0.000268
      7.91581      7.91581      2.63860        -0.000083      0.000879      0.000064
      7.91581     10.55441      5.27721        -0.001075     -0.001077      0.000268
      7.91581     13.19302      7.91581         0.001244      0.000906     -0.000933
     10.55441      7.91581      5.27721        -0.001244     -0.000933      0.000906
     10.55441     10.55441      7.91581         0.000083      0.000064      0.000879
     10.55441     13.19302     10.55441         0.001075      0.000268     -0.001077
     13.19302      7.91581      7.91581        -0.000000      0.000408      0.000408
     13.19302     10.55441     10.55441        -0.000000     -0.000100     -0.000100
     13.19302     13.19302     13.19302        -0.000000     -0.000266     -0.000266
      5.27721      5.29135      5.29135        -0.000000     -0.049310     -0.049310
      5.27721      7.91581      7.91581        -0.000000      0.007455      0.007455
      5.27721      2.63860      2.63860        -0.000000      0.009411      0.009411
      7.91581      5.27721      7.91581         0.004137     -0.003931      0.002378
      7.91581      7.91581     10.55441        -0.000957      0.001025      0.003021
      7.91581      2.63860      5.27721        -0.005997      0.004262     -0.003906
      2.63860      5.27721      2.63860         0.005997     -0.003906      0.004262
      2.63860      7.91581      5.27721        -0.004137      0.002378     -0.003931
      2.63860      2.63860      0.00000         0.000957      0.003021      0.001025
      7.91581      7.91581      5.27721         0.004137      0.002378     -0.003931
      7.91581     10.55441      7.91581        -0.000957      0.003021      0.001025
      7.91581      5.27721      2.63860        -0.005997     -0.003906      0.004262
     10.55441      7.91581      7.91581         0.002036      0.000010      0.000010
     10.55441     10.55441     10.55441        -0.000108      0.001939      0.001939
     10.55441      5.27721      5.27721         0.001015     -0.001927     -0.001927
      5.27721      7.91581      2.63860        -0.000000     -0.002732     -0.000804
      5.27721     10.55441      5.27721        -0.000000      0.004255     -0.001908
      5.27721      5.27721      0.00000        -0.000000     -0.001866      0.002127
      2.63860      2.63860      5.27721         0.005997      0.004262     -0.003906
      2.63860      5.27721      7.91581        -0.004137     -0.003931      0.002378
      2.63860      0.00000      2.63860         0.000957      0.001025      0.003021
      5.27721      2.63860      7.91581        -0.000000     -0.000804     -0.002732
      5.27721      5.27721     10.55441         0.000000     -0.001908      0.004255
      5.27721      0.00000      5.27721        -0.000000      0.002127     -0.001866
      0.00000      2.63860      2.63860         0.000108      0.001939      0.001939
      0.00000      5.27721      5.27721        -0.001015     -0.001927     -0.001927
      0.00000      0.00000      0.00000        -0.002036      0.000010      0.000010
 -----------------------------------------------------------------------------------
    total drift:                                0.000000     -0.000438     -0.000438
```

## Frequencies at the wave vectors that the supercell holds, in THz

(0.333, 0.333, 0.000): 2.14 2.14 5.32 6.25 6.25 7.10

(0.000, 0.333, 0.000): 3.09 3.09 4.72 5.75 5.75 8.86

(0.333, −0.333, −0.333): 3.46 4.05 5.03 5.80 6.46 6.84

Further known sources of error: the phonons' missing dipole–dipole term.
